# Thermal conductivity of the lattice: Sr3Y13Al4, polymorph S11

Sr3Y13Al4 is treated as an alloy, with no charges.

Thermal conductivity of the lattice of polymorph S11, from three-phonon and isotope scattering in the learned potential (phono3py, relaxation times, with the terms between branches)
| T (K) | Mean over directions (W/(m K)) | Share from coherence between branches |
| --- | --- | --- |
| 100 | 2.68 | 6% |
| 200 | 1.48 | 17% |
| 300 | 1.10 | 25% |
| 600 | 0.719 | 43% |
| 900 | 0.589 | 54% |

At 300 K, in W/(m K)
| Mean | Error bar | Along a | Along b | Along c | Mean with 30 nm grains |
| --- | --- | --- | --- | --- | --- |
| 1.1 | ±0.3 | 1.78 | 0.863 | 0.725 | 0.844 |

Sources of the error bar of S11, added in quadrature
| Source | Arithmetic | Change (W/(m K)) |
| --- | --- | --- |
| Mesh, carried on to an endless one | (1.096 − 0.918)/(∛(198/45) − 1) | 0.279 |
| Range of the constants | 0.947 − 0.918 | 0.029 |

Diffusivity κ/C and effusivity √(κC) of S11, from the mean conductivity and the harmonic heat capacity
| T (K) | κ (W/(m K)) | C (MJ/(m³ K)) | Diffusivity (mm²/s) | Effusivity (W √s/(m² K)) |
| --- | --- | --- | --- | --- |
| 100 | 2.68 | 0.984 | 2.72 | 1620 |
| 300 | 1.10 | 1.26 | 0.869 | 1180 |
| 600 | 0.719 | 1.30 | 0.554 | 970 |

The modes of S11 at 300 K, with medians weighted by the heat carried as particles
| Median frequency (THz) | Speed (km/s) | Lifetime (ps) | Mean free path (nm) |
| --- | --- | --- | --- |
| 1.4 | 1.56 | 4.5 | 6.9 |

Anharmonicity of S11
| T (K) | Width ÷ frequency, capped at 100%, mean by heat capacity | Heat capacity in overdamped modes | Anharmonic share of the rms force |
| --- | --- | --- | --- |
| 100 | 0.7% | 0.0% | 14% |
| 300 | 2.0% | 0.0% | 21% |
| 600 | 4.0% | 0.0% | 30% |

Limits and warnings
The bar is the mean's alone, and covers the mesh and the range of the third-order constants, but those constants weren't tested against DFT for S11. It doesn't cover the harmonic supercell's size, four-phonon scattering, the shift of frequencies with temperature or defects, which may matter more.
Along the cell's longest repeat S11 conducts 0.724 W/(m K) at 300 K on the main mesh, and 0.313 on the coarser one. The main mesh is fine along that line and coarse across it, which can overstate the sound waves that run that way. So that value and the anisotropy aren't converged.
In S11 a coarser mesh changes the value at 300 K by −16%, so it isn't converged to better than that.
This is the lattice's part alone. If it is a metal, as in the DFT that relaxed it, the electrons carry heat too and scatter the phonons, and both are left out.
For these phonons DFT's structure of S11 was relaxed afresh in the learned potential, which changed it by −1.5% in volume and up to 0.44 Å in an atom's place. The phonons are those of the result, which can differ from the search's structure too.
With the force constants interpolated between the supercell's own wave vectors, S11 has imaginary modes down to 0.55i THz, which are left out of any sum that meets them. At q = (0, 1/2, 0) in the conventional cell's reciprocal axes, interpolation gives 0.55i THz, and a supercell that holds that wave vector gives 0.55i THz. So the structure may distort when cold, and values that hang on the lowest modes are unsure.
The values are for a perfect crystal, and assume that the phase survives at each temperature.

Wall time and hardware
The test of anharmonicity, the third-order constants and phono3py's three runs, in the learned potential, for S11 (40 atoms in the cell): 3,229 s on one H100 and 20 CPU cores, both shared with up to five other calculations.


Across the most widely spaced lattice planes of S11, which are 53.8 Å apart, the static elastic constants give the slowest sound
  0.90 km/s. At that speed it reaches the zone's edge at only 0.08 THz (the speed over twice the spacing), so the cut at 0.1 THz
  probably leaves out that whole branch along that direction. The conductivity that way may then be too low by more than its bar. Such soft modes can also change with the size of the displacements behind the force constants, which no bar covers.